# Searches of neighbouring compositions: LiGaPdI4

DFT here is VASP in r²SCAN+rVV10. “The potential” is a learned interatomic potential.

Li2GaPd2I7, as DFT relaxed it:
P1; a 8.251, b 9.969, c 10.966, α 114.6, β 93.3, γ 103.0
Li 0.189 0.431 0.651
Li 0.726 0.457 0.630
Li 0.606 0.887 0.779
Li 0.398 0.261 0.166
Ga 0.050 0.834 0.791
Ga 0.460 0.316 0.893
Pd 0.188 0.220 0.928
Pd 0.302 0.987 0.765
Pd 0.616 0.098 0.364
Pd 0.503 0.664 0.223
I 0.430 0.295 0.423
I 0.291 0.691 0.579
I 0.679 0.460 0.137
I 0.501 0.555 0.841
I 0.636 0.153 0.725
I 0.345 0.876 0.313
I 0.208 0.460 0.158
I 0.014 0.605 0.857
I 0.925 0.030 0.987
I 0.429 0.982 0.999
I 0.793 0.727 0.590
I 0.903 0.309 0.416
I 0.777 0.889 0.294
I 0.116 0.117 0.649
Li has 4 to 6 I at 2.69–3.31 Å; Ga has 3 I at 2.63–2.75 Å; Pd has 3 or 4 I at 2.60–3.04 Å; Ga–Pd contacts of 2.35–2.39 Å.

The relaxation of Li2GaPd2I7 on the coarser k-mesh, printed by the script:
step   energy/eV  volume/Å³  force/(eV/Å)  pressure/GPa  cycles
   1  -478.93502    766.627        0.2388         0.889      14
   2   -478.9558    782.056        0.2524         0.608      15
   3  -478.99217    787.289        0.0222         0.001      17

VASP's OSZICAR for Li2GaPd2I7, on the final 3×3×3 k-mesh:
       N       E                     dE             d eps       ncg     rms          rms(c)
DAV:   1    -0.479075892130E+03   -0.47908E+03   -0.61335E+00  4975   0.127E+01    0.560E+00
DAV:   2    -0.478999876029E+03    0.76016E-01   -0.61477E-01  5992   0.941E+00    0.477E+00
DAV:   3    -0.479006846903E+03   -0.69709E-02   -0.17091E-01  5937   0.278E+00    0.319E+00
DAV:   4    -0.479013176288E+03   -0.63294E-02   -0.58849E-02  6624   0.230E+00    0.265E+00
DAV:   5    -0.479011079480E+03    0.20968E-02   -0.15491E-02  6174   0.138E+00    0.208E+00
DAV:   6    -0.479012615590E+03   -0.15361E-02   -0.15126E-02  7112   0.831E-01    0.136E+00
DAV:   7    -0.479011061316E+03    0.15543E-02   -0.38589E-03  6104   0.779E-01    0.462E-01
DAV:   8    -0.479010439716E+03    0.62160E-03   -0.24486E-03  6424   0.488E-01    0.222E-01
DAV:   9    -0.479010385255E+03    0.54460E-04   -0.99526E-04  5984   0.175E-01    0.101E-01
DAV:  10    -0.479010541020E+03   -0.15576E-03   -0.20050E-04  6160   0.128E-01    0.270E-01
DAV:  11    -0.479010337089E+03    0.20393E-03   -0.67030E-05  5304   0.711E-02    0.454E-02
DAV:  12    -0.479010476741E+03   -0.13965E-03   -0.18549E-05  3864   0.714E-02    0.180E-01
DAV:  13    -0.479010409905E+03    0.66836E-04   -0.49855E-06  3080   0.287E-02    0.816E-02
DAV:  14    -0.479010396672E+03    0.13234E-04   -0.43764E-06  3080   0.128E-02    0.586E-02
DAV:  15    -0.479010365810E+03    0.30861E-04   -0.32853E-06  3080   0.130E-02    0.140E-02
DAV:  16    -0.479010368871E+03   -0.30607E-05   -0.18623E-06  3080   0.117E-02
   1 F= -.47901037E+03 E0= -.47901037E+03  d E =-.467695E-61

Li3Ga2Pd2I9, as DFT relaxed it:
P1; a 7.488, b 7.680, c 10.196, α 96.0, β 95.7, γ 118.7
Li 0.062 0.780 0.298
Li 0.863 0.289 0.736
Li 0.162 0.943 0.723
Ga 0.527 0.653 0.713
Ga 0.362 0.410 0.320
Pd 0.612 0.725 0.490
Pd 0.434 0.339 0.550
I 0.654 0.719 0.213
I 0.028 0.143 0.530
I 0.858 0.959 0.874
I 0.838 0.537 0.526
I 0.247 0.657 0.851
I 0.343 0.097 0.174
I 0.547 0.344 0.841
I 0.038 0.411 0.201
I 0.414 0.930 0.519
Li has 5 or 6 I at 2.81–3.23 Å; Ga has 3 I at 2.61–2.88 Å; Pd has 4 I at 2.64–3.17 Å; Ga–Pd contacts of 2.47 Å.

The relaxation of Li3Ga2Pd2I9 on the coarser k-mesh, printed by the script:
step   energy/eV  volume/Å³  force/(eV/Å)  pressure/GPa  cycles
   1  -307.43554    491.849        0.2478         0.876      20
   2  -307.44966    501.749        0.2492         0.543      14
   3  -307.47246    503.394        0.0223         0.025      15
   4  -307.47228    503.993        0.0197        -0.015      19

VASP's OSZICAR for Li3Ga2Pd2I9, on the final 4×4×3 k-mesh:
       N       E                     dE             d eps       ncg     rms          rms(c)
DAV:   1    -0.307459182551E+03   -0.30746E+03   -0.36954E+00  5656   0.116E+01    0.458E+00
DAV:   2    -0.307457666806E+03    0.15157E-02   -0.61661E-01  7760   0.857E+00    0.400E+00
DAV:   3    -0.307448701245E+03    0.89656E-02   -0.14802E-01  7480   0.436E+00    0.314E+00
DAV:   4    -0.307457407898E+03   -0.87067E-02   -0.84215E-02  8080   0.332E+00    0.257E+00
DAV:   5    -0.307450273732E+03    0.71342E-02   -0.47716E-02  7784   0.227E+00    0.122E+00
DAV:   6    -0.307450755996E+03   -0.48226E-03   -0.12402E-02  7584   0.433E-01    0.392E-01
DAV:   7    -0.307450820718E+03   -0.64721E-04   -0.36299E-03  8008   0.363E-01    0.577E-01
DAV:   8    -0.307450357746E+03    0.46297E-03   -0.65848E-04  8152   0.112E-01    0.106E-01
DAV:   9    -0.307450575464E+03   -0.21772E-03   -0.52800E-04  7784   0.281E-01    0.290E-01
DAV:  10    -0.307450431154E+03    0.14431E-03   -0.13775E-04  7080   0.660E-02    0.105E-01
DAV:  11    -0.307450412495E+03    0.18659E-04   -0.11296E-05  4664   0.319E-02    0.610E-02
DAV:  12    -0.307450394111E+03    0.18384E-04   -0.73724E-06  4232   0.163E-02    0.181E-02
DAV:  13    -0.307450390337E+03    0.37736E-05   -0.29192E-06  4160   0.191E-02
   1 F= -.30745039E+03 E0= -.30745039E+03  d E =-.172509E-22

LiGa2Pd2I7, as DFT relaxed it:
P1; a 11.018, b 11.045, c 14.838, α 79.3, β 82.9, γ 60.6
Li 0.509 0.550 0.557
Li 0.450 0.321 0.786
Li 0.163 0.112 0.029
Li 0.853 0.953 0.283
Ga 0.783 0.680 0.717
Ga 0.603 0.785 0.298
Ga 0.276 0.684 0.305
Ga 0.281 0.733 0.803
Ga 0.198 0.297 0.222
Ga 0.174 0.176 0.788
Ga 0.864 0.066 0.805
Ga 0.694 0.361 0.299
Pd 0.321 0.930 0.737
Pd 0.381 0.840 0.237
Pd 0.449 0.468 0.249
Pd 0.522 0.595 0.367
Pd 0.747 0.553 0.240
Pd 0.941 0.242 0.741
Pd 0.043 0.861 0.737
Pd 0.098 0.999 0.866
I 0.664 0.232 0.168
I 0.376 0.167 0.663
I 0.118 0.909 0.163
I 0.199 0.329 0.893
I 0.649 0.066 0.894
I 0.468 0.511 0.892
I 0.541 0.645 0.113
I 0.456 0.383 0.440
I 0.372 0.907 0.917
I 0.893 0.226 0.937
I 0.238 0.506 0.148
I 0.550 0.740 0.644
I 0.389 0.082 0.144
I 0.773 0.640 0.888
I 0.256 0.602 0.666
I 0.798 0.786 0.164
I 0.695 0.294 0.663
I 0.614 0.953 0.392
I 0.056 0.695 0.393
I 0.873 0.137 0.394
I 0.109 0.039 0.608
I 0.050 0.760 0.921
I 0.784 0.528 0.424
I 0.312 0.849 0.423
I 0.822 0.888 0.642
I 0.972 0.350 0.148
I 0.974 0.463 0.645
I 0.190 0.258 0.392
Li has 6 I at 2.86–3.34 Å; Ga has 2 to 4 I at 2.48–3.14 Å; Pd has 3 or 4 I at 2.71–3.00 Å; Ga–Pd contacts of 2.43–2.46 Å.

The relaxation of LiGa2Pd2I7 on the coarser k-mesh, printed by the script:
step   energy/eV  volume/Å³  force/(eV/Å)  pressure/GPa  cycles
   1  -980.74444   1497.877         0.349         0.962      22
   2  -980.80513   1528.028        0.3513         0.606      15
   3  -980.88498   1542.477        0.0532         0.015      17
   4  -980.88915   1543.696        0.0472        -0.007      14
   5  -980.89213   1545.011        0.0249        -0.023      19

VASP's OSZICAR for LiGa2Pd2I7, on the final 3×3×2 k-mesh:
       N       E                     dE             d eps       ncg     rms          rms(c)
DAV:   1    -0.981081495219E+03   -0.98108E+03   -0.12908E+01  7530   0.134E+01    0.929E+00
DAV:   2    -0.980900047291E+03    0.18145E+00   -0.14141E+00  8744   0.108E+01    0.618E+00
DAV:   3    -0.980934859592E+03   -0.34812E-01   -0.54464E-01  8531   0.545E+00    0.449E+00
DAV:   4    -0.980919950761E+03    0.14909E-01   -0.21316E-01  9312   0.345E+00    0.335E+00
DAV:   5    -0.980931272754E+03   -0.11322E-01   -0.11554E-01  9870   0.184E+00    0.337E+00
DAV:   6    -0.980932538833E+03   -0.12661E-02   -0.50838E-02 10064   0.788E-01    0.264E+00
DAV:   7    -0.980924815179E+03    0.77237E-02   -0.56032E-02 10398   0.181E+00    0.129E+00
DAV:   8    -0.980927193578E+03   -0.23784E-02   -0.15624E-02  8432   0.995E-01    0.109E+00
DAV:   9    -0.980928203209E+03   -0.10096E-02   -0.50576E-03  9872   0.188E-01    0.171E+00
DAV:  10    -0.980928898864E+03   -0.69565E-03   -0.15817E-03  8768   0.184E-01    0.208E+00
DAV:  11    -0.980928724546E+03    0.17432E-03   -0.12514E-03  8664   0.194E-01    0.196E+00
DAV:  12    -0.980927197226E+03    0.15273E-02   -0.61857E-04  9912   0.108E-01    0.113E+00
DAV:  13    -0.980926939759E+03    0.25747E-03   -0.25766E-04  8264   0.119E-01    0.109E+00
DAV:  14    -0.980926679626E+03    0.26013E-03   -0.10323E-04  7160   0.331E-02    0.930E-01
DAV:  15    -0.980926624079E+03    0.55547E-04   -0.20226E-05  4679   0.437E-02    0.909E-01
DAV:  16    -0.980926222961E+03    0.40112E-03   -0.35298E-05  4792   0.384E-02    0.650E-01
DAV:  17    -0.980925876996E+03    0.34597E-03   -0.33805E-04  8238   0.944E-02    0.404E-01
DAV:  18    -0.980925781393E+03    0.95603E-04   -0.65384E-05  5688   0.278E-02    0.323E-01
DAV:  19    -0.980925818088E+03   -0.36695E-04   -0.52410E-06  4255   0.155E-02    0.349E-01
DAV:  20    -0.980925692234E+03    0.12585E-03   -0.46496E-06  4256   0.176E-02    0.253E-01
DAV:  21    -0.980925496292E+03    0.19594E-03   -0.80065E-06  4246   0.216E-02    0.978E-02
DAV:  22    -0.980925450196E+03    0.46096E-04   -0.93404E-06  4096   0.182E-02    0.559E-02
DAV:  23    -0.980925440713E+03    0.94825E-05   -0.10254E-05  4024   0.133E-02
   1 F= -.98092544E+03 E0= -.98092544E+03  d E =-.103726E-10

GaI3, as DFT relaxed it:
P21/c; a 9.568, b 6.039, c 11.842, α 90.0, β 107.8, γ 90.0
Ga 4e 0.802 0.997 0.951
I 4e 0.666 0.249 0.787
I 4e 0.669 0.744 0.050
I 4e 0.998 0.231 0.119
Ga has 4 I at 2.50–2.68 Å.

The relaxation of GaI3 on the coarser k-mesh, printed by the script:
step   energy/eV  volume/Å³  force/(eV/Å)  pressure/GPa  cycles
   1  -344.60851    694.482        0.0638        -0.476      42
   2  -344.64097    680.684        0.0607        -0.345      12
   3  -344.67656    664.294        0.0459        -0.179      14
   4  -344.68571    647.405        0.0192         0.012       9
   5  -344.68731    647.627        0.0208         0.011      10
   6  -344.68832    651.616        0.0118         -0.04      12

VASP's OSZICAR for GaI3, on the final 4×3×2 k-mesh:
       N       E                     dE             d eps       ncg     rms          rms(c)
DAV:   1    -0.344725032894E+03   -0.34473E+03   -0.41745E+00  2616   0.113E+01    0.638E+00
DAV:   2    -0.344687149131E+03    0.37884E-01   -0.37839E-01  3296   0.426E+00    0.422E+00
DAV:   3    -0.344691778594E+03   -0.46295E-02   -0.10051E-01  3660   0.145E+00    0.303E+00
DAV:   4    -0.344694409999E+03   -0.26314E-02   -0.26044E-02  3896   0.441E-01    0.258E+00
DAV:   5    -0.344693366255E+03    0.10437E-02   -0.59519E-03  3924   0.216E-01    0.223E+00
DAV:   6    -0.344691897363E+03    0.14689E-02   -0.10560E-02  3060   0.438E-01    0.374E+00
DAV:   7    -0.344691783957E+03    0.11341E-03   -0.49082E-03  3088   0.341E-01    0.796E-01
DAV:   8    -0.344692031165E+03   -0.24721E-03   -0.19341E-03  3000   0.957E-02    0.112E+00
DAV:   9    -0.344691665698E+03    0.36547E-03   -0.23815E-04  3696   0.450E-02    0.801E-01
DAV:  10    -0.344690933702E+03    0.73200E-03   -0.23273E-04  2912   0.593E-02    0.606E-01
DAV:  11    -0.344690584937E+03    0.34877E-03   -0.80264E-04  3664   0.968E-02    0.198E+00
DAV:  12    -0.344690600034E+03   -0.15097E-04   -0.18720E-04  2768   0.365E-02    0.207E+00
DAV:  13    -0.344690492749E+03    0.10729E-03   -0.44849E-05  2968   0.274E-02    0.182E+00
DAV:  14    -0.344690493945E+03   -0.11961E-05   -0.83052E-04  3128   0.987E-02    0.761E-01
DAV:  15    -0.344690977671E+03   -0.48373E-03   -0.11142E-03  3264   0.878E-02    0.194E-01
DAV:  16    -0.344690999999E+03   -0.22328E-04   -0.98067E-05  2968   0.277E-02    0.202E-01
DAV:  17    -0.344690894152E+03    0.10585E-03   -0.68249E-06  2280   0.103E-02    0.111E-01
DAV:  18    -0.344690838112E+03    0.56040E-04   -0.29854E-06  1760   0.794E-03    0.661E-02
DAV:  19    -0.344690857201E+03   -0.19089E-04   -0.33190E-06  1616   0.641E-03    0.553E-02
DAV:  20    -0.344690853546E+03    0.36557E-05   -0.12211E-06  1576   0.654E-03
   1 F= -.34469085E+03 E0= -.34469085E+03  d E =-.292744E-11

The lowest states of the two searches for Li2Ga3Pd2I9, in the potential:
group  atoms  Å³/atom  meV/atom
P1        32    32.59       0.0
P1        32    32.77       1.5
P1        32    33.53       5.4
P1        64    33.70       6.7
P1        32    33.60       8.3
P1        32    32.48       8.9
P1        16    32.05      23.8
P1        16    32.62      26.8
P1        32    32.18      27.7
P1        32    31.77      28.9
P1        16    31.47      29.4
P1        16    33.18      30.2

The lowest of them:
P1; a 10.022, b 10.058, c 10.534, α 97.7, β 95.4, γ 94.7
Li 0.681 0.355 0.917
Li 0.224 0.001 0.628
Li 0.066 0.655 0.260
Li 0.512 0.565 0.541
Ga 0.913 0.871 0.670
Ga 0.879 0.677 0.930
Ga 0.667 0.927 0.867
Ga 0.362 0.229 0.404
Ga 0.348 0.122 0.069
Ga 0.086 0.264 0.180
Pd 0.741 0.731 0.746
Pd 0.330 0.330 0.207
Pd 0.202 0.080 0.243
Pd 0.916 0.926 0.920
I 0.960 0.402 0.341
I 0.399 0.347 0.963
I 0.369 0.966 0.413
I 0.589 0.108 0.736
I 0.728 0.595 0.097
I 0.101 0.729 0.584
I 0.793 0.465 0.716
I 0.471 0.709 0.793
I 0.702 0.768 0.484
I 0.599 0.325 0.366
I 0.331 0.589 0.316
I 0.300 0.349 0.612
I 0.580 0.005 0.100
I 0.971 0.097 0.590
I 0.108 0.593 0.988
I 0.931 0.211 0.961
I 0.968 0.924 0.193
I 0.206 0.953 0.892
Li has 4 or 5 I at 2.80–3.38 Å; Ga has 2 or 3 I at 2.52–2.90 Å; Pd has 2 or 3 I at 2.67–3.05 Å; Ga–Pd contacts of 2.40–2.47 Å.

The lowest states of the two searches for Li3Ga2Pd2I9, in the potential:
group  atoms  Å³/atom  meV/atom
P1        16    30.74       0.0
P1        32    30.97       0.8
P1        32    30.88       3.3
P1        16    31.27       3.8
P1        16    30.91       4.0
P1        16    31.01       4.1
P1        64    30.65       4.1
P1        32    30.65       4.7
P1        64    30.82       5.9
P1        64    30.46       6.8
P1        64    30.82       8.4
P1        64    30.81       8.5

The lowest of them:
P1; a 7.411, b 7.654, c 10.072, α 95.9, β 95.8, γ 118.5
Li 0.061 0.778 0.299
Li 0.862 0.285 0.734
Li 0.164 0.946 0.722
Ga 0.528 0.657 0.714
Ga 0.361 0.407 0.319
Pd 0.613 0.726 0.489
Pd 0.437 0.341 0.552
I 0.652 0.717 0.212
I 0.030 0.145 0.529
I 0.859 0.959 0.875
I 0.838 0.539 0.526
I 0.245 0.655 0.852
I 0.342 0.095 0.174
I 0.547 0.345 0.840
I 0.035 0.410 0.201
I 0.414 0.929 0.520
Li has 5 or 6 I at 2.80–3.43 Å; Ga has 3 I at 2.59–2.87 Å; Pd has 3 or 4 I at 2.62–3.06 Å; Ga–Pd contacts of 2.45 Å.

The lowest states of the two searches for LiGa2Pd2I7, in the potential:
group  atoms  Å³/atom  meV/atom
P1        48    31.21       0.0
P1        48    31.04       0.8
P1        48    31.20       6.4
P1        48    31.41       7.0
P1        48    31.88       9.8
P1        48    31.97       9.9
P1        24    33.26      16.3
P1        24    33.40      17.9
P1        24    33.27      18.7
P1        12    33.03      18.7
P1        24    33.83      22.3
P1        24    32.66      25.4

The lowest of them:
P1; a 10.930, b 10.936, c 14.638, α 79.7, β 83.0, γ 60.6
Li 0.510 0.550 0.555
Li 0.449 0.326 0.785
Li 0.163 0.110 0.030
Li 0.854 0.949 0.284
Ga 0.782 0.681 0.719
Ga 0.602 0.785 0.297
Ga 0.275 0.681 0.304
Ga 0.281 0.742 0.802
Ga 0.199 0.294 0.223
Ga 0.174 0.179 0.789
Ga 0.862 0.064 0.808
Ga 0.698 0.356 0.300
Pd 0.326 0.937 0.735
Pd 0.377 0.841 0.235
Pd 0.452 0.465 0.246
Pd 0.523 0.595 0.366
Pd 0.751 0.548 0.239
Pd 0.942 0.239 0.740
Pd 0.041 0.860 0.737
Pd 0.103 0.993 0.867
I 0.669 0.226 0.167
I 0.376 0.173 0.662
I 0.117 0.906 0.162
I 0.196 0.334 0.894
I 0.645 0.071 0.897
I 0.465 0.517 0.892
I 0.540 0.641 0.115
I 0.456 0.382 0.437
I 0.372 0.911 0.918
I 0.891 0.234 0.931
I 0.236 0.504 0.147
I 0.551 0.740 0.644
I 0.392 0.080 0.144
I 0.771 0.644 0.891
I 0.256 0.606 0.664
I 0.799 0.783 0.163
I 0.692 0.294 0.663
I 0.614 0.952 0.392
I 0.057 0.691 0.394
I 0.876 0.132 0.396
I 0.106 0.044 0.611
I 0.046 0.764 0.923
I 0.784 0.524 0.425
I 0.312 0.848 0.423
I 0.818 0.893 0.643
I 0.974 0.342 0.148
I 0.975 0.465 0.646
I 0.190 0.255 0.395
Li has 6 I at 2.83–3.30 Å; Ga has 3 or 4 I at 2.47–3.11 Å; Pd has 3 or 4 I at 2.73–2.89 Å; Ga–Pd contacts of 2.43–2.46 Å.

The lowest states of the two searches for Li2GaPd2I7, in the potential:
group  atoms  Å³/atom  meV/atom
P1        24    31.94       0.0
P1        24    31.61       1.0
P1        24    31.20       4.3
P1        24    31.14       4.6
P1        48    31.16       4.6
P1        24    30.82       6.0
P1        24    31.45       6.3
P1        24    30.52       6.5
P1        24    30.98       7.9
P1        24    32.20      10.6
P1        24    31.81      12.6
P1        24    32.32      13.0

The lowest of them:
P1; a 8.147, b 9.890, c 10.884, α 114.5, β 93.2, γ 103.0
Li 0.191 0.430 0.648
Li 0.728 0.461 0.630
Li 0.605 0.885 0.776
Li 0.391 0.257 0.168
Ga 0.051 0.836 0.791
Ga 0.459 0.318 0.893
Pd 0.184 0.221 0.929
Pd 0.305 0.990 0.764
Pd 0.618 0.097 0.366
Pd 0.503 0.663 0.223
I 0.432 0.295 0.427
I 0.292 0.693 0.579
I 0.678 0.456 0.136
I 0.503 0.557 0.841
I 0.638 0.155 0.727
I 0.345 0.875 0.311
I 0.207 0.459 0.162
I 0.015 0.604 0.856
I 0.921 0.028 0.986
I 0.425 0.982 0.997
I 0.795 0.729 0.588
I 0.904 0.309 0.417
I 0.778 0.886 0.290
I 0.116 0.121 0.651
Li has 4 to 6 I at 2.67–3.24 Å; Ga has 3 I at 2.61–2.73 Å; Pd has 3 or 4 I at 2.58–2.98 Å; Ga–Pd contacts of 2.35–2.39 Å.

The lowest states of the two searches for Li2Ga2PdI6, in the potential:
group  atoms  Å³/atom  meV/atom
C2        22    32.09       0.0
P1        22    32.35       3.5
P1        22    32.09       4.9
P1        22    31.73       5.0
P1        22    32.16       5.0
P1        22    32.40       6.8
P-1       44    32.33      26.9
P1        44    32.14      28.6
P1        44    32.06      28.6
P1        44    32.50      28.9
P1        44    32.18      28.9
P1        44    32.16      29.5

The lowest of them:
P1; a 9.615, b 9.623, c 9.822, α 107.2, β 111.6, γ 108.8
Li 0.401 0.874 0.391
Li 0.902 0.432 0.448
Li 0.413 0.412 0.923
Li 0.906 0.909 0.914
Ga 0.962 0.372 0.115
Ga 0.674 0.269 0.723
Ga 0.087 0.588 0.919
Ga 0.261 0.263 0.418
Pd 0.957 0.293 0.853
Pd 0.858 0.525 0.985
I 0.608 0.579 0.789
I 0.728 0.501 0.195
I 0.208 0.239 0.049
I 0.221 0.585 0.418
I 0.391 0.096 0.703
I 0.417 0.725 0.106
I 0.090 0.860 0.194
I 0.084 0.318 0.644
I 0.585 0.224 0.420
I 0.811 0.109 0.135
I 0.037 0.733 0.733
I 0.723 0.954 0.643
Li has 6 I at 2.83–3.24 Å; Ga has 2 or 8 I at 2.59–3.65 Å; Pd has 3 I at 2.77–2.80 Å; Ga–Pd contacts of 2.43–2.47 Å.

The lowest of them:
P-1; a 7.026, b 7.261, c 13.759, α 76.7, β 89.1, γ 64.0
Li 2i 0.631 0.428 0.262
Ga 2i 0.656 0.915 0.781
Pd 2i 0.333 0.017 0.393
Pd 2i 0.009 0.251 0.747
I 2i 0.302 0.948 0.599
I 2i 0.662 0.805 0.137
I 2i 0.018 0.589 0.634
I 2i 0.007 0.085 0.133
I 2i 0.687 0.327 0.626
I 2i 0.347 0.428 0.113
Li has 5 I at 2.79–2.98 Å; Ga has 3 I at 2.58–2.72 Å; Pd has 4 I at 2.61–2.79 Å; Ga–Pd contacts of 2.34 Å.
